# A search for the whole electrode reaction for S1: Ga3CoCl6

Its self-consistent runs, the preliminary ones and those for corrections included. Energies and band edges depend on the cutoff and k-points, and different programs and functionals share no zero
| Program | Functional | Cutoff (eV) | Cell | Å³/atom | k-points | Energy (eV) | Pressure (GPa) | Largest force (eV/Å) |
| --- | --- | --- | --- | --- | --- | --- | --- | --- |
| VASP | r2scan+rvv10 (spin) | 500 | Ga2Cl4 | 33.356 | 13 | −52.08008 |  | 0.0808 |
| VASP | r2scan+rvv10 | 600 | Ga2Cl4 | 26.085 | 14 | −52.34319 | 0.002 | 0.0257 |
| VASP | r2scan+rvv10 | 600 | Ga2Cl4 | 26.052 | 14 | −52.34869 | −0.006 | 0.0055 |
| VASP | r2scan+rvv10 | 600 | Ga2Cl4 | 26.052 | 74 | −52.34898 | 0.060 | 0.0069 |
| VASP | r2scan+rvv10 (spin) | 500 | Ga8Cl16 | 28.628 | 6 | −208.41848 |  | 0.0902 |
| VASP | r2scan+rvv10 | 600 | Ga8Cl16 | 26.323 | 5 | −208.68210 | −0.039 | 0.0058 |
| VASP | r2scan+rvv10 | 600 | Ga8Cl16 | 26.323 | 16 | −208.68247 | 0.005 | 0.0064 |
| VASP | r2scan+rvv10 (spin) | 500 | Li1Cl1 | 16.998 | 10 | −14.03082 |  | 0.0000 |
| VASP | r2scan+rvv10 | 600 | Li1Cl1 | 16.451 | 10 | −14.03993 | −0.006 | 0.0000 |
| VASP | r2scan+rvv10 | 600 | Li1Cl1 | 16.451 | 35 | −14.04104 | 0.012 | 0.0000 |
| VASP | r2scan+rvv10 (spin) | 500 | Li4Ga2 | 15.294 | 16 | −40.03833 |  | 0.0883 |
| VASP | r2scan+rvv10 | 600 | Li4Ga2 | 15.145 | 24 | −40.16641 | 0.007 | 0.0236 |
| VASP | r2scan+rvv10 | 600 | Li4Ga2 | 15.145 | 92 | −40.10972 | 0.036 | 0.0503 |
| VASP | r2scan+rvv10 (spin) | 500 | Li9Ga4 | 15.562 | 9 | −84.06230 |  | 0.0524 |
| VASP | r2scan+rvv10 (spin) | 600 | Li9Ga4 | 15.447 | 16 | −84.23779 | 0.024 | 0.0144 |
| VASP | r2scan+rvv10 | 600 | Li9Ga4 | 15.447 | 70 | −84.27010 | −0.091 | 0.0763 |
| VASP | r2scan+rvv10 (spin) | 500 | Co1 | 11.031 | 29 | −13.90649 |  | 0.0000 |
| VASP | r2scan+rvv10 (spin) | 600 | Co1 | 10.802 | 72 | −13.93967 | 0.095 | 0.0000 |
| VASP | r2scan+rvv10 | 500 | Co1 | 10.802 | 145 | −13.08435 |  | 0.0000 |
| VASP | r2scan+rvv10 (spin) | 500 | Co1 | 10.802 | 145 | −13.90750 |  | 0.0000 |
| VASP | r2scan+rvv10 (spin) | 500 | Co2 | 10.802 | 85 | −26.53914 |  | 0.0000 |
| VASP | r2scan+rvv10 (spin) | 500 | Co2 | 10.802 | 333 | −27.11464 |  | 0.0000 |
| VASP | r2scan+rvv10 (spin) | 500 | Co4 | 10.802 | 45 | −54.14052 |  | 0.0000 |
| VASP | r2scan+rvv10 (spin) | 500 | Co4 | 10.802 | 115 | −54.27641 |  | 1.3385 |
| VASP | r2scan+rvv10 (spin) | 600 | Co1 | 10.802 | 328 | −13.94200 | 0.957 | 0.0000 |
| VASP | r2scan+rvv10 (spin) | 500 | Li3Ga2 | 14.968 | 16 | −35.87840 |  | 0.1683 |
| VASP | r2scan+rvv10 | 600 | Li3Ga2 | 14.664 | 17 | −35.89602 | −0.028 | 0.0127 |
| VASP | r2scan+rvv10 | 600 | Li3Ga2 | 14.664 | 72 | −35.88967 | 0.248 | 0.1252 |
